# A search for the first decomposition for S7: SrSn3PbTe9

Its self-consistent runs, the preliminary ones and those for corrections included. Energies and band edges depend on the cutoff and k-points, and different programs and functionals share no zero
| Program | Functional | Cutoff (eV) | Cell | Å³/atom | k-points | Energy (eV) | Pressure (GPa) | Largest force (eV/Å) |
| --- | --- | --- | --- | --- | --- | --- | --- | --- |
| VASP | r2scan+rvv10 (spin) | 500 | Sn5Te7 | 32.550 | 5 | −301.05862 |  | 0.2326 |
| VASP | r2scan+rvv10 | 600 | Sn5Te7 | 31.373 | 5 | −301.19596 | 0.076 | 0.0212 |
| VASP | r2scan+rvv10 | 600 | Sn5Te7 | 31.373 | 16 | −301.09207 | 0.128 | 0.0827 |
| VASP | r2scan+rvv10 | 600 | Sn5Te7 | 31.373 | 24 | −301.08812 | 0.172 | 0.0867 |
| VASP | r2scan+rvv10 | 600 | Sn5Te7 | 32.011 | 24 | −301.17695 | −0.008 | 0.0030 |
| VASP | r2scan+rvv10 (spin) | 500 | Sr1Te1 | 37.792 | 8 | −48.85987 |  | 0.0000 |
| VASP | r2scan+rvv10 | 600 | Sr1Te1 | 37.225 | 8 | −48.86227 | −0.003 | 0.0000 |
| VASP | r2scan+rvv10 | 600 | Sr1Te1 | 37.225 | 20 | −48.87360 | −0.071 | 0.0000 |
| VASP | r2scan+rvv10 (spin) | 500 | Sn1Te5Pb4 | 34.786 | 4 | −377.39932 |  | 0.1101 |
| VASP | r2scan+rvv10 | 600 | Sn1Te5Pb4 | 33.585 | 4 | −377.48116 | −0.010 | 0.0070 |
| VASP | r2scan+rvv10 | 600 | Sn1Te5Pb4 | 33.585 | 14 | −377.29503 | 0.330 | 0.0281 |
| VASP | r2scan+rvv10 (spin) | 500 | Te1Pb1 | 34.995 | 8 | −81.78217 |  | 0.0000 |
| VASP | r2scan+rvv10 | 600 | Te1Pb1 | 34.299 | 8 | −81.78840 | 0.060 | 0.0000 |
| VASP | r2scan+rvv10 | 600 | Te1Pb1 | 34.299 | 20 | −81.79851 | 0.003 | 0.0000 |
| VASP | r2scan+rvv10 (spin) | 500 | Sn3Te4 | 33.362 | 5 | −175.69430 |  | 0.2524 |
| VASP | r2scan+rvv10 | 600 | Sn3Te4 | 31.983 | 8 | −175.70281 | −0.030 | 0.0099 |
| VASP | r2scan+rvv10 | 600 | Sn3Te4 | 31.983 | 30 | −175.67772 | 0.106 | 0.1061 |
| VASP | r2scan+rvv10 (spin) | 500 | Sn7Te10 | 32.587 | 5 | −426.62160 |  | 0.2910 |
| VASP | r2scan+rvv10 | 600 | Sn7Te10 | 31.490 | 5 | −426.76500 | −0.048 | 0.0054 |
| VASP | r2scan+rvv10 | 600 | Sn7Te10 | 31.490 | 14 | −426.65153 | 0.007 | 0.1332 |
| VASP | r2scan+rvv10 | 600 | Sn7Te10 | 31.928 | 14 | −426.73567 | 0.035 | 0.0258 |
| VASP | r2scan+rvv10 (spin) | 500 | Sr2Te4 | 35.032 | 6 | −148.15983 |  | 0.0808 |
| VASP | r2scan+rvv10 | 600 | Sr2Te4 | 34.577 | 6 | −148.16702 | −0.002 | 0.0024 |
| VASP | r2scan+rvv10 | 600 | Sr2Te4 | 34.577 | 18 | −148.15825 | 0.009 | 0.0060 |
| VASP | r2scan+rvv10 (spin) | 500 | Sn4Te5 | 32.768 | 5 | −225.82507 |  | 0.0336 |
| VASP | r2scan+rvv10 | 600 | Sn4Te5 | 31.645 | 7 | −225.88027 | −0.003 | 0.0046 |
| VASP | r2scan+rvv10 | 600 | Sn4Te5 | 31.645 | 27 | −225.80692 | 0.174 | 0.1359 |
| VASP | r2scan+rvv10 (spin) | 500 | Sr4Te5Pb1 | 36.928 | 6 | −277.21488 |  | 0.0072 |
| VASP | r2scan+rvv10 | 600 | Sr4Te5Pb1 | 36.641 | 6 | −277.22278 | −0.007 | 0.0011 |
| VASP | r2scan+rvv10 | 600 | Sr4Te5Pb1 | 36.641 | 15 | −277.22789 | −0.014 | 0.0031 |
